# Powder patterns and thermal motion: Ta5Sb4As5Se8N18, polymorph F3

DFT here is VASP in r²SCAN+rVV10.

The nominal charges in Ta5Sb4As5Se8N18 are Ta +5, Sb +5, As +5, Se -2 and N -3.

Conventional cell of polymorph F3 in DFT, without thermal expansion
Polymorph F3's values are those of ordering F3-1 (P1, 40 atoms) alone. It stands for 100% of the weight at 300 K, which is its own and that of any other orderings that weren't calculated and are assigned to it. It is periodic, so disorder among the sites isn't included.
| Space group | a (Å) | b | c | α (°) | β | γ |
| --- | --- | --- | --- | --- | --- | --- |
| P1 | 3.573 | 11.643 | 21.455 | 96.5 | 93.1 | 98.8 |

Its highest X-ray peaks from 2θ = 3.1° to 70°, simulated for a wavelength of 1.5406 Å and lines 0.12° wide, each given by the reflection that adds the most at its top, and how far the learned potential's own cell would shift that
| h k l | d (Å) | 2θ (°) | Peak's height (highest = 100) | Shift in 2θ (°) |
| --- | --- | --- | --- | --- |
| 0 0 1 | 21.259 | 4.15 | 100 | −0.04 |
| 0 0 2 | 10.629 | 8.31 | 9 | −0.08 |
| 0 0 3 | 7.086 | 12.48 | 3 | −0.12 |
| 1 1 3 | 2.827 | 31.63 | 2 | −0.06 |
| 0 3 −6 | 2.769 | 32.30 | 2 | 0.03 |
| −2 1 1 | 1.786 | 51.10 | 2 | 0.17 |

Limits and warnings
Texture, absorption, anomalous scattering and diffuse scattering are left out.
No thermal factors or expansion could be calculated for F3, since too many of its interpolated phonons in the learned potential are imaginary.
Each ordering is periodic, so lines that come only from its order would be weaker, broader or absent in a disordered sample.


DFT did not finish relaxing F3, so its peaks' angles, and their shifts in the learned potential's cell, are for a cell that isn't
  at DFT's minimum.